# The linear electro-optic effect: Al5Bi2Cl21, polymorph F1

The nominal charges in Al5Bi2Cl21 are Al +3, Bi +3 and Cl -1.

## Ordering F1-1 (P1)

It stands for 50% of the polymorph at 300 K. Its modes are its own, so what follows isn't averaged with other orderings.

The modes are from r²SCAN+rVV10, and the response to a field from r²SCAN, in our DFT code.

A field changes the inverse of ε∞ by r times the field, which is the linear electro-optic effect. In a field too fast for the crystal to change its shape, r has two parts. The electrons' is −4d/n⁴ along a principal axis, from the second-harmonic tensor d that was calculated with the piezoelectricity. In pm/V, with the light's pairs xx, yy, zz, yz, xz and xy as rows and the field along x, y and z as columns, it is:

```
-0.194   0.050  -0.016
-0.088  -0.042   0.109
-0.004   0.036  -0.023
 0.001   0.103   0.031
-0.005  -0.007  -0.005
 0.059  -0.083   0.000
```

The ions' part comes from modes that both carry a dipole p and have a Raman tensor R. A field E moves the mode by p·E/ω², which changes ε∞ by 4πR/V times that. The dipoles and tensors are those calculated for the infrared and Raman spectra. Each mode gives the following to r₂₁, the largest entry of the whole, and to its own largest entry, in pm/V:

| cm⁻¹ | Symmetry | Size of p (e/√amu) | Size of R (Å²/√amu) | To r₂₁ | Its largest |
| --- | --- | --- | --- | --- | --- |
| 26.4 | A | 0.0201 | 0.155 | 0.0025 | 0.0699 |
| 28.7 | A | 0.0235 | 0.144 | 0.0226 | 0.0549 |
| 32.8 | A | 0.0118 | 0.168 | 0.0003 | 0.0232 |
| 36.9 | A | 0.0324 | 0.214 | -0.0290 | 0.0498 |
| 39.8 | A | 0.0861 | 0.187 | -0.1381 | 0.1381 |
| 41.4 | A | 0.0443 | 0.174 | 0.0073 | 0.0551 |
| 45.0 | A | 0.0099 | 0.336 | 0.0022 | 0.0111 |
| 47.3 | A | 0.0278 | 0.125 | 0.0115 | 0.0124 |
| 48.1 | A | 0.0239 | 0.131 | -0.0046 | 0.0133 |
| 51.1 | A | 0.0070 | 0.431 | -0.0042 | 0.0094 |
| 51.7 | A | 0.0120 | 0.349 | 0.0001 | 0.0160 |
| 59.9 | A | 0.0649 | 0.635 | 0.0408 | 0.0888 |
| 63.0 | A | 0.0565 | 0.465 | -0.0519 | 0.0607 |
| 65.7 | A | 0.0986 | 0.462 | 0.0595 | 0.0950 |
| 68.8 | A | 0.0649 | 0.620 | -0.0515 | 0.1251 |
| 70.6 | A | 0.0446 | 0.331 | 0.0038 | 0.0277 |
| 71.2 | A | 0.0317 | 0.547 | -0.0073 | 0.0420 |
| 73.4 | A | 0.0742 | 0.708 | -0.0737 | 0.0865 |
| 75.2 | A | 0.0525 | 0.625 | 0.0017 | 0.0852 |
| 78.7 | A | 0.2461 | 0.106 | 0.0086 | 0.0286 |
| 80.8 | A | 0.0985 | 0.314 | -0.0029 | 0.0634 |
| 83.2 | A | 0.2418 | 0.375 | -0.1149 | 0.1234 |
| 83.7 | A | 0.0247 | 0.228 | -0.0074 | 0.0095 |
| 86.9 | A | 0.1266 | 0.728 | -0.0065 | 0.1836 |
| 87.7 | A | 0.2089 | 0.565 | 0.0533 | 0.1800 |
| 93.3 | A | 0.1572 | 0.702 | -0.0311 | 0.1089 |
| 95.6 | A | 0.0947 | 0.232 | 0.0135 | 0.0243 |
| 97.3 | A | 0.1693 | 0.481 | -0.0023 | 0.0791 |
| 101.0 | A | 0.1191 | 0.736 | -0.0338 | 0.0767 |
| 102.2 | A | 0.1359 | 0.490 | -0.0252 | 0.0853 |
| 102.6 | A | 0.1809 | 0.383 | 0.0051 | 0.0582 |
| 104.1 | A | 0.1490 | 0.552 | -0.0107 | 0.0696 |
| 105.9 | A | 0.1166 | 0.658 | 0.0193 | 0.0649 |
| 106.2 | A | 0.2491 | 0.610 | 0.0343 | 0.1251 |
| 107.1 | A | 0.1314 | 0.549 | 0.0053 | 0.0545 |
| 108.2 | A | 0.1016 | 0.479 | -0.0213 | 0.0418 |
| 110.8 | A | 0.1298 | 0.344 | -0.0123 | 0.0300 |
| 113.1 | A | 0.1043 | 0.199 | 0.0002 | 0.0158 |
| 114.7 | A | 0.1810 | 0.504 | -0.0037 | 0.0819 |
| 118.0 | A | 0.2705 | 0.591 | -0.0383 | 0.0994 |
| 119.0 | A | 0.0417 | 0.235 | -0.0032 | 0.0076 |
| 120.1 | A | 0.1237 | 0.458 | -0.0399 | 0.0399 |
| 122.6 | A | 0.1149 | 0.138 | -0.0001 | 0.0119 |
| 123.0 | A | 0.1769 | 0.389 | -0.0476 | 0.0476 |
| 126.7 | A | 0.1835 | 0.445 | 0.0012 | 0.0677 |
| 128.0 | A | 0.0984 | 0.249 | -0.0116 | 0.0150 |
| 129.2 | A | 0.1061 | 0.391 | -0.0037 | 0.0213 |
| 131.1 | A | 0.0999 | 0.225 | -0.0030 | 0.0113 |
| 132.4 | A | 0.1320 | 0.576 | 0.0155 | 0.0435 |
| 133.5 | A | 0.0669 | 0.484 | 0.0003 | 0.0205 |
| 137.0 | A | 0.1843 | 0.344 | -0.0248 | 0.0334 |
| 138.1 | A | 0.2023 | 0.347 | 0.0066 | 0.0376 |
| 139.1 | A | 0.0920 | 0.574 | 0.0010 | 0.0361 |
| 143.5 | A | 0.1594 | 0.378 | -0.0170 | 0.0268 |
| 145.5 | A | 0.5114 | 0.236 | -0.0137 | 0.0709 |
| 146.6 | A | 0.2209 | 0.202 | 0.0160 | 0.0206 |
| 147.3 | A | 0.3095 | 0.319 | -0.0016 | 0.0598 |
| 150.6 | A | 0.2085 | 0.356 | -0.0025 | 0.0355 |
| 152.8 | A | 0.3434 | 0.584 | -0.0023 | 0.0792 |
| 154.1 | A | 0.3866 | 0.259 | 0.0272 | 0.0398 |
| 156.5 | A | 0.3174 | 0.457 | -0.0151 | 0.0548 |
| 159.5 | A | 0.2379 | 0.620 | -0.0354 | 0.0489 |
| 160.7 | A | 0.2649 | 0.980 | -0.0401 | 0.1061 |
| 163.1 | A | 0.1156 | 1.603 | 0.0091 | 0.0642 |
| 167.6 | A | 0.5504 | 0.956 | -0.0374 | 0.1479 |
| 169.8 | A | 0.1845 | 0.785 | 0.0088 | 0.0478 |
| 172.0 | A | 0.5384 | 0.339 | 0.0323 | 0.0542 |
| 175.4 | A | 0.3859 | 0.334 | -0.0058 | 0.0480 |
| 176.1 | A | 0.3105 | 0.317 | 0.0202 | 0.0492 |
| 177.7 | A | 0.2218 | 0.366 | -0.0020 | 0.0222 |
| 178.5 | A | 0.0765 | 0.462 | 0.0008 | 0.0107 |
| 180.3 | A | 0.6436 | 0.259 | 0.0289 | 0.0629 |
| 183.0 | A | 0.1714 | 0.530 | 0.0057 | 0.0316 |
| 185.0 | A | 0.1335 | 0.630 | 0.0015 | 0.0300 |
| 185.8 | A | 0.1722 | 0.228 | -0.0026 | 0.0164 |
| 189.1 | A | 0.1814 | 0.449 | 0.0010 | 0.0198 |
| 191.2 | A | 0.1265 | 0.689 | 0.0111 | 0.0220 |
| 191.9 | A | 0.2438 | 0.988 | -0.0466 | 0.0608 |
| 193.6 | A | 0.1026 | 0.535 | -0.0037 | 0.0126 |
| 195.1 | A | 0.1935 | 0.454 | -0.0114 | 0.0234 |
| 196.4 | A | 0.3336 | 0.573 | -0.0103 | 0.0521 |
| 198.6 | A | 0.2687 | 0.674 | -0.0336 | 0.0647 |
| 199.3 | A | 0.1269 | 0.395 | -0.0084 | 0.0128 |
| 201.5 | A | 0.0978 | 0.631 | 0.0021 | 0.0127 |
| 202.1 | A | 0.1280 | 0.573 | -0.0003 | 0.0185 |
| 203.3 | A | 0.0489 | 0.611 | -0.0090 | 0.0112 |
| 205.5 | A | 0.0936 | 0.732 | -0.0005 | 0.0167 |
| 206.3 | A | 0.2529 | 0.679 | -0.0045 | 0.0403 |
| 207.3 | A | 0.2285 | 0.766 | 0.0045 | 0.0355 |
| 208.5 | A | 0.4075 | 1.276 | -0.1441 | 0.1551 |
| 210.5 | A | 0.2209 | 0.878 | -0.0658 | 0.0658 |
| 212.6 | A | 0.4295 | 0.710 | -0.0192 | 0.0643 |
| 215.0 | A | 0.1412 | 0.420 | 0.0001 | 0.0156 |
| 216.8 | A | 0.2002 | 0.877 | 0.0029 | 0.0440 |
| 220.3 | A | 0.3120 | 0.397 | 0.0020 | 0.0266 |
| 222.5 | A | 0.2770 | 0.539 | 0.0144 | 0.0660 |
| 223.7 | A | 0.4283 | 0.997 | 0.0691 | 0.1547 |
| 226.2 | A | 0.2649 | 1.003 | 0.0155 | 0.0542 |
| 228.1 | A | 0.1977 | 0.748 | -0.0065 | 0.0300 |
| 230.4 | A | 0.5127 | 0.872 | 0.1193 | 0.1193 |
| 232.0 | A | 0.2911 | 1.289 | 0.0214 | 0.0860 |
| 234.4 | A | 0.1960 | 0.528 | -0.0206 | 0.0296 |
| 236.6 | A | 0.4012 | 0.644 | 0.0030 | 0.0416 |
| 238.6 | A | 0.3942 | 0.999 | -0.0523 | 0.0702 |
| 242.0 | A | 0.3135 | 0.805 | 0.0021 | 0.0491 |
| 242.3 | A | 0.3240 | 0.472 | 0.0012 | 0.0257 |
| 243.2 | A | 0.3936 | 0.855 | 0.0749 | 0.0795 |
| 244.7 | A | 0.5309 | 0.833 | -0.0239 | 0.0936 |
| 246.2 | A | 0.2320 | 0.717 | -0.0068 | 0.0201 |
| 247.5 | A | 0.2555 | 0.850 | -0.0140 | 0.0538 |
| 249.6 | A | 0.1202 | 0.537 | -0.0001 | 0.0145 |
| 251.4 | A | 0.1601 | 0.560 | 0.0139 | 0.0139 |
| 252.8 | A | 0.1838 | 0.691 | 0.0105 | 0.0305 |
| 254.7 | A | 0.2928 | 1.348 | -0.0151 | 0.0687 |
| 256.8 | A | 0.2948 | 0.507 | 0.0014 | 0.0327 |
| 258.4 | A | 0.1637 | 0.903 | -0.0030 | 0.0354 |
| 259.5 | A | 0.2012 | 0.766 | 0.0025 | 0.0232 |
| 263.1 | A | 0.0846 | 0.738 | 0.0141 | 0.0141 |
| 267.1 | A | 0.0827 | 1.512 | -0.0046 | 0.0237 |
| 268.9 | A | 0.1990 | 1.312 | -0.0186 | 0.0476 |
| 270.4 | A | 0.0591 | 2.538 | 0.0025 | 0.0331 |
| 272.7 | A | 0.1143 | 1.438 | 0.0235 | 0.0345 |
| 276.2 | A | 0.1166 | 6.427 | -0.0399 | 0.1219 |
| 276.3 | A | 0.0444 | 0.864 | -0.0003 | 0.0079 |
| 278.6 | A | 0.1813 | 1.920 | -0.0052 | 0.0572 |
| 293.0 | A | 0.2554 | 0.589 | -0.0098 | 0.0164 |
| 293.2 | A | 0.3394 | 1.293 | -0.0160 | 0.0323 |
| 294.1 | A | 0.0167 | 1.201 | 0.0030 | 0.0030 |
| 295.7 | A | 0.1374 | 0.276 | 0.0010 | 0.0040 |
| 296.4 | A | 0.1665 | 0.833 | 0.0230 | 0.0230 |
| 298.3 | A | 0.1884 | 0.310 | 0.0011 | 0.0077 |
| 298.8 | A | 0.2252 | 0.807 | 0.0193 | 0.0193 |
| 299.3 | A | 0.2371 | 0.687 | 0.0132 | 0.0226 |
| 301.1 | A | 0.0866 | 2.832 | -0.0219 | 0.0362 |
| 302.8 | A | 0.0673 | 3.084 | -0.0023 | 0.0271 |
| 304.8 | A | 0.0519 | 0.373 | -0.0020 | 0.0026 |
| 311.9 | A | 0.3767 | 0.540 | 0.0032 | 0.0279 |
| 314.0 | A | 0.7562 | 0.785 | -0.0152 | 0.0869 |
| 317.1 | A | 0.8799 | 0.308 | 0.0323 | 0.0323 |
| 321.4 | A | 0.8494 | 0.425 | 0.0182 | 0.0365 |
| 324.0 | A | 0.3271 | 0.247 | -0.0069 | 0.0069 |
| 329.3 | A | 0.5685 | 0.623 | -0.0355 | 0.0419 |
| 330.4 | A | 0.8032 | 0.575 | -0.0284 | 0.0563 |
| 333.9 | A | 0.3221 | 0.223 | -0.0019 | 0.0065 |
| 338.9 | A | 0.9582 | 0.686 | -0.0533 | 0.0913 |
| 341.7 | A | 0.9280 | 0.553 | 0.0313 | 0.0532 |
| 344.1 | A | 1.0738 | 0.476 | 0.0125 | 0.0742 |
| 349.2 | A | 0.3374 | 0.542 | 0.0000 | 0.0293 |
| 354.8 | A | 0.4985 | 1.087 | -0.0001 | 0.0596 |
| 358.1 | A | 0.5271 | 0.821 | 0.0451 | 0.0451 |
| 369.7 | A | 0.4095 | 0.728 | 0.0210 | 0.0210 |
| 373.2 | A | 0.3544 | 0.613 | -0.0030 | 0.0155 |
| 385.2 | A | 0.3474 | 0.833 | 0.0075 | 0.0341 |
| 388.6 | A | 0.3273 | 1.124 | -0.0065 | 0.0365 |
| 391.5 | A | 0.4399 | 0.382 | 0.0000 | 0.0114 |
| 394.0 | A | 0.0900 | 1.416 | -0.0028 | 0.0095 |
| 396.1 | A | 0.2671 | 1.240 | 0.0028 | 0.0292 |
| 397.8 | A | 0.5827 | 0.959 | -0.0384 | 0.0384 |
| 399.9 | A | 0.2298 | 1.414 | 0.0106 | 0.0346 |
| 406.6 | A | 0.0791 | 1.014 | -0.0011 | 0.0063 |
| 407.4 | A | 0.0506 | 0.834 | -0.0004 | 0.0041 |
| 411.3 | A | 0.1486 | 0.717 | -0.0072 | 0.0097 |
| 422.6 | A | 0.1793 | 0.868 | -0.0003 | 0.0118 |
| 425.1 | A | 0.5338 | 0.426 | 0.0122 | 0.0153 |
| 430.8 | A | 1.0132 | 0.206 | -0.0109 | 0.0139 |

Together with the electrons' part, the tensor at zero strain is:

```
-0.557   0.176   0.064
-0.763  -0.050   0.272
-0.117   0.030  -0.164
-0.150   0.380   0.097
 0.128  -0.193  -0.009
 0.290  -0.461   0.018
```

So r₂₁ is -0.088 from the electrons plus -0.675 from the ions, or -0.763 pm/V. The bound on d gives an error of 0.004, an error of 0.229 Å² in each atom's Raman slopes 0.071, the tests of the frequencies 0.000 and the error of ε∞ 0.007, which is 0.071 in quadrature. A slow field also strains the crystal, which adds a part that isn't included. The light's frequency is taken as zero.

The error bars are numerical, and rounded up. They leave out the functional's own error, which is usually the larger, and all effects of temperature.

## Ordering F1-3 (P1)

It stands for 39% of the polymorph at 300 K. Its modes are its own, so what follows isn't averaged with other orderings.

The modes are from r²SCAN+rVV10, and the response to a field from r²SCAN, in our DFT code.

A field changes the inverse of ε∞ by r times the field, which is the linear electro-optic effect. In a field too fast for the crystal to change its shape, r has two parts. The electrons' is −4d/n⁴ along a principal axis, from the second-harmonic tensor d that was calculated with the piezoelectricity. In pm/V, with the light's pairs xx, yy, zz, yz, xz and xy as rows and the field along x, y and z as columns, it is:

```
 0.024   0.299  -0.378
 0.152   0.257   0.071
-0.244  -0.329   0.314
-0.160   0.082  -0.326
-0.375  -0.158  -0.249
 0.290   0.154  -0.151
```

The ions' part comes from modes that both carry a dipole p and have a Raman tensor R. A field E moves the mode by p·E/ω², which changes ε∞ by 4πR/V times that. The dipoles and tensors are those calculated for the infrared and Raman spectra. Each mode gives the following to r₆₁, the largest entry of the whole, and to its own largest entry, in pm/V:

| cm⁻¹ | Symmetry | Size of p (e/√amu) | Size of R (Å²/√amu) | To r₆₁ | Its largest |
| --- | --- | --- | --- | --- | --- |
| 25.3 | A | 0.0217 | 0.145 | 0.0239 | 0.0577 |
| 30.8 | A | 0.0462 | 0.238 | 0.1101 | 0.1101 |
| 32.6 | A | 0.0312 | 0.214 | -0.0532 | 0.0547 |
| 35.0 | A | 0.0113 | 0.129 | 0.0004 | 0.0141 |
| 38.9 | A | 0.0700 | 0.216 | 0.0759 | 0.1093 |
| 39.5 | A | 0.0343 | 0.092 | -0.0050 | 0.0276 |
| 43.8 | A | 0.0197 | 0.365 | 0.0031 | 0.0387 |
| 44.5 | A | 0.0248 | 0.164 | 0.0173 | 0.0215 |
| 49.2 | A | 0.0389 | 0.336 | -0.0103 | 0.0648 |
| 52.3 | A | 0.0190 | 0.364 | -0.0049 | 0.0232 |
| 53.4 | A | 0.0235 | 0.349 | 0.0138 | 0.0301 |
| 61.4 | A | 0.0338 | 0.436 | -0.0008 | 0.0419 |
| 63.5 | A | 0.0849 | 0.183 | 0.0323 | 0.0399 |
| 66.0 | A | 0.1028 | 0.425 | 0.0271 | 0.1090 |
| 66.4 | A | 0.0590 | 0.636 | 0.0286 | 0.0985 |
| 68.2 | A | 0.0303 | 0.339 | 0.0068 | 0.0185 |
| 70.5 | A | 0.0317 | 0.539 | -0.0091 | 0.0421 |
| 72.9 | A | 0.0840 | 0.772 | 0.0972 | 0.1371 |
| 76.7 | A | 0.1228 | 0.760 | -0.1010 | 0.1548 |
| 78.7 | A | 0.2147 | 0.417 | 0.0770 | 0.1080 |
| 81.1 | A | 0.1135 | 0.441 | -0.0179 | 0.0552 |
| 83.0 | A | 0.1868 | 0.548 | -0.0847 | 0.2250 |
| 84.1 | A | 0.1557 | 0.504 | 0.0387 | 0.1099 |
| 87.4 | A | 0.1627 | 0.492 | 0.0208 | 0.1504 |
| 89.0 | A | 0.2432 | 0.460 | -0.0181 | 0.1353 |
| 91.4 | A | 0.1077 | 0.733 | 0.0346 | 0.1011 |
| 94.3 | A | 0.1418 | 0.629 | 0.0115 | 0.0997 |
| 95.9 | A | 0.0914 | 0.525 | 0.0566 | 0.0602 |
| 97.3 | A | 0.0497 | 0.416 | 0.0242 | 0.0242 |
| 100.5 | A | 0.1813 | 0.449 | 0.0515 | 0.0890 |
| 101.0 | A | 0.0459 | 0.324 | -0.0184 | 0.0184 |
| 103.2 | A | 0.0657 | 0.472 | -0.0022 | 0.0274 |
| 105.5 | A | 0.0765 | 0.320 | 0.0353 | 0.0353 |
| 106.2 | A | 0.0460 | 0.486 | -0.0079 | 0.0197 |
| 106.9 | A | 0.2133 | 0.548 | 0.0608 | 0.0732 |
| 108.7 | A | 0.2067 | 0.298 | 0.0081 | 0.0489 |
| 110.3 | A | 0.1840 | 0.429 | 0.0185 | 0.0672 |
| 114.0 | A | 0.2902 | 0.392 | -0.1101 | 0.1101 |
| 115.0 | A | 0.2519 | 0.495 | -0.0355 | 0.0935 |
| 116.0 | A | 0.0641 | 0.554 | -0.0337 | 0.0337 |
| 119.0 | A | 0.1046 | 0.480 | -0.0323 | 0.0360 |
| 122.1 | A | 0.1019 | 0.292 | -0.0005 | 0.0213 |
| 123.2 | A | 0.1449 | 0.389 | 0.0074 | 0.0407 |
| 124.8 | A | 0.1696 | 0.324 | -0.0145 | 0.0271 |
| 127.3 | A | 0.0438 | 0.427 | 0.0018 | 0.0100 |
| 128.2 | A | 0.1322 | 0.308 | 0.0166 | 0.0183 |
| 129.8 | A | 0.0612 | 0.355 | -0.0063 | 0.0153 |
| 130.9 | A | 0.3376 | 0.556 | 0.0109 | 0.0951 |
| 133.1 | A | 0.1949 | 0.165 | 0.0076 | 0.0125 |
| 134.6 | A | 0.0414 | 0.346 | -0.0008 | 0.0072 |
| 135.1 | A | 0.1162 | 0.570 | -0.0099 | 0.0428 |
| 138.7 | A | 0.0408 | 0.542 | -0.0093 | 0.0153 |
| 140.6 | A | 0.1468 | 0.296 | -0.0085 | 0.0354 |
| 142.9 | A | 0.1604 | 0.480 | -0.0304 | 0.0352 |
| 144.0 | A | 0.2503 | 0.240 | 0.0096 | 0.0253 |
| 145.0 | A | 0.3687 | 0.370 | -0.0350 | 0.0520 |
| 147.7 | A | 0.0187 | 0.297 | 0.0014 | 0.0021 |
| 150.8 | A | 0.1679 | 0.363 | -0.0078 | 0.0251 |
| 152.3 | A | 0.5367 | 0.394 | 0.0760 | 0.0760 |
| 153.8 | A | 0.3898 | 0.526 | -0.0085 | 0.0904 |
| 156.8 | A | 0.1773 | 0.602 | 0.0200 | 0.0330 |
| 157.9 | A | 0.2158 | 0.356 | 0.0024 | 0.0328 |
| 159.6 | A | 0.3527 | 0.279 | 0.0219 | 0.0328 |
| 164.3 | A | 0.2171 | 1.801 | 0.1429 | 0.1429 |
| 166.0 | A | 0.4520 | 0.360 | 0.0279 | 0.0915 |
| 170.0 | A | 0.7130 | 0.536 | -0.0238 | 0.1200 |
| 171.7 | A | 0.4196 | 0.504 | 0.0140 | 0.0749 |
| 175.7 | A | 0.2564 | 0.413 | 0.0043 | 0.0336 |
| 177.4 | A | 0.3177 | 0.632 | -0.0414 | 0.0561 |
| 178.4 | A | 0.0506 | 0.185 | 0.0013 | 0.0032 |
| 179.9 | A | 0.3132 | 0.449 | -0.0022 | 0.0452 |
| 181.4 | A | 0.3490 | 0.349 | 0.0000 | 0.0591 |
| 183.5 | A | 0.1944 | 0.409 | 0.0118 | 0.0267 |
| 184.6 | A | 0.2138 | 0.352 | 0.0026 | 0.0205 |
| 186.8 | A | 0.1681 | 0.491 | 0.0104 | 0.0166 |
| 190.0 | A | 0.2448 | 0.732 | 0.0215 | 0.0392 |
| 191.3 | A | 0.1509 | 0.665 | -0.0151 | 0.0337 |
| 192.4 | A | 0.1223 | 0.602 | 0.0176 | 0.0195 |
| 192.9 | A | 0.1024 | 0.833 | 0.0204 | 0.0227 |
| 194.6 | A | 0.2196 | 0.468 | 0.0212 | 0.0223 |
| 195.9 | A | 0.1204 | 0.770 | -0.0034 | 0.0211 |
| 196.8 | A | 0.0803 | 0.391 | 0.0016 | 0.0091 |
| 198.2 | A | 0.1717 | 0.680 | 0.0191 | 0.0335 |
| 200.6 | A | 0.1076 | 0.813 | 0.0032 | 0.0293 |
| 201.0 | A | 0.2031 | 0.689 | -0.0011 | 0.0460 |
| 202.4 | A | 0.0539 | 0.340 | 0.0048 | 0.0077 |
| 204.4 | A | 0.2082 | 1.049 | 0.0492 | 0.0492 |
| 206.2 | A | 0.1182 | 0.752 | -0.0244 | 0.0244 |
| 207.8 | A | 0.3139 | 0.483 | 0.0010 | 0.0571 |
| 210.4 | A | 0.5200 | 0.872 | 0.0743 | 0.1286 |
| 211.0 | A | 0.1814 | 1.207 | 0.0081 | 0.0802 |
| 213.4 | A | 0.2574 | 0.719 | -0.0276 | 0.0597 |
| 215.5 | A | 0.0490 | 0.638 | -0.0009 | 0.0065 |
| 216.9 | A | 0.2493 | 0.780 | 0.0007 | 0.0368 |
| 218.5 | A | 0.6036 | 0.814 | -0.0151 | 0.1492 |
| 220.3 | A | 0.2849 | 0.732 | -0.0171 | 0.0508 |
| 222.9 | A | 0.1730 | 0.799 | -0.0191 | 0.0297 |
| 224.3 | A | 0.2691 | 0.613 | 0.0005 | 0.0471 |
| 228.4 | A | 0.0978 | 0.632 | -0.0016 | 0.0103 |
| 232.0 | A | 0.2455 | 1.169 | -0.0374 | 0.0530 |
| 233.2 | A | 0.1642 | 0.930 | -0.0212 | 0.0545 |
| 233.9 | A | 0.3876 | 0.482 | -0.0031 | 0.0278 |
| 236.7 | A | 0.5660 | 0.881 | -0.0262 | 0.1140 |
| 239.1 | A | 0.1399 | 1.201 | -0.0061 | 0.0396 |
| 239.9 | A | 0.3993 | 0.827 | 0.0355 | 0.0570 |
| 243.1 | A | 0.1646 | 0.782 | 0.0059 | 0.0244 |
| 243.8 | A | 0.4813 | 1.030 | 0.0023 | 0.1139 |
| 244.1 | A | 0.3758 | 0.705 | -0.0032 | 0.0462 |
| 245.8 | A | 0.3916 | 0.908 | 0.0031 | 0.0719 |
| 248.5 | A | 0.3758 | 0.451 | 0.0046 | 0.0223 |
| 249.7 | A | 0.3675 | 0.933 | 0.0141 | 0.0761 |
| 252.0 | A | 0.1052 | 0.681 | -0.0012 | 0.0146 |
| 253.8 | A | 0.2193 | 0.781 | -0.0029 | 0.0376 |
| 254.6 | A | 0.2719 | 0.720 | 0.0002 | 0.0511 |
| 257.4 | A | 0.2096 | 0.975 | -0.0006 | 0.0449 |
| 260.8 | A | 0.1605 | 1.036 | 0.0163 | 0.0389 |
| 261.3 | A | 0.1247 | 1.000 | -0.0147 | 0.0170 |
| 261.9 | A | 0.1132 | 0.891 | 0.0019 | 0.0146 |
| 265.3 | A | 0.1585 | 0.953 | -0.0037 | 0.0361 |
| 269.5 | A | 0.1559 | 0.739 | -0.0001 | 0.0251 |
| 271.0 | A | 0.1575 | 1.756 | -0.0049 | 0.0468 |
| 272.9 | A | 0.1051 | 1.555 | -0.0093 | 0.0266 |
| 275.4 | A | 0.0408 | 5.690 | 0.0052 | 0.0280 |
| 276.4 | A | 0.0249 | 3.787 | 0.0013 | 0.0153 |
| 277.3 | A | 0.0091 | 1.301 | 0.0000 | 0.0024 |
| 289.7 | A | 0.1520 | 0.683 | 0.0053 | 0.0202 |
| 291.8 | A | 0.4310 | 1.045 | -0.0195 | 0.0656 |
| 293.3 | A | 0.2371 | 0.901 | 0.0030 | 0.0287 |
| 295.5 | A | 0.2141 | 1.458 | 0.0308 | 0.0308 |
| 296.4 | A | 0.1221 | 0.474 | -0.0020 | 0.0052 |
| 297.1 | A | 0.1430 | 1.209 | 0.0091 | 0.0318 |
| 298.4 | A | 0.4545 | 0.446 | 0.0174 | 0.0218 |
| 299.3 | A | 0.0682 | 1.744 | -0.0020 | 0.0176 |
| 302.4 | A | 0.1072 | 0.255 | -0.0008 | 0.0023 |
| 302.9 | A | 0.0164 | 3.861 | 0.0029 | 0.0085 |
| 305.0 | A | 0.1379 | 0.445 | 0.0058 | 0.0065 |
| 311.1 | A | 0.2925 | 0.214 | 0.0006 | 0.0099 |
| 312.8 | A | 0.9128 | 0.543 | -0.0203 | 0.0798 |
| 314.5 | A | 0.4564 | 0.898 | -0.0001 | 0.0551 |
| 319.0 | A | 0.5412 | 0.361 | 0.0000 | 0.0242 |
| 326.7 | A | 0.9137 | 0.378 | 0.0012 | 0.0436 |
| 329.1 | A | 0.3619 | 0.413 | -0.0003 | 0.0245 |
| 330.9 | A | 1.0505 | 0.409 | -0.0267 | 0.0569 |
| 335.0 | A | 0.8256 | 0.594 | 0.0020 | 0.0491 |
| 337.8 | A | 0.9148 | 0.317 | 0.0206 | 0.0234 |
| 341.1 | A | 0.9727 | 1.253 | 0.0006 | 0.1806 |
| 343.8 | A | 0.1981 | 0.275 | -0.0003 | 0.0078 |
| 348.4 | A | 0.5759 | 0.706 | -0.0085 | 0.0300 |
| 357.5 | A | 0.0764 | 0.918 | -0.0041 | 0.0050 |
| 361.8 | A | 0.5526 | 0.427 | -0.0003 | 0.0257 |
| 372.4 | A | 0.7151 | 0.973 | -0.0077 | 0.0901 |
| 373.5 | A | 0.1976 | 0.714 | -0.0009 | 0.0072 |
| 380.7 | A | 0.2831 | 0.876 | -0.0003 | 0.0179 |
| 384.7 | A | 0.3122 | 0.935 | -0.0003 | 0.0308 |
| 391.9 | A | 0.1619 | 0.369 | -0.0013 | 0.0046 |
| 394.1 | A | 0.3951 | 0.626 | 0.0010 | 0.0170 |
| 395.3 | A | 0.3425 | 1.593 | 0.0012 | 0.0434 |
| 397.6 | A | 0.3304 | 1.510 | -0.0021 | 0.0371 |
| 401.9 | A | 0.3761 | 0.475 | 0.0076 | 0.0093 |
| 406.0 | A | 0.1450 | 0.461 | 0.0000 | 0.0076 |
| 407.4 | A | 0.0784 | 0.768 | 0.0005 | 0.0036 |
| 411.9 | A | 0.1382 | 1.059 | 0.0003 | 0.0144 |
| 421.7 | A | 0.3478 | 0.570 | -0.0017 | 0.0159 |
| 426.9 | A | 0.0876 | 0.699 | -0.0007 | 0.0032 |
| 431.3 | A | 1.1136 | 0.143 | -0.0053 | 0.0069 |

Together with the electrons' part, the tensor at zero strain is:

```
-0.169   0.882  -0.549
-0.243   0.683   0.017
-0.234  -0.324   0.546
-0.494   0.416  -0.633
-0.363  -0.494  -0.489
 0.890   0.007  -0.274
```

So r₆₁ is 0.290 from the electrons plus 0.600 from the ions, or 0.890 pm/V. The bound on d gives an error of 0.007, an error of 0.178 Å² in each atom's Raman slopes 0.052, the tests of the frequencies 0.000 and the error of ε∞ 0.008, which is 0.054 in quadrature. A slow field also strains the crystal, which adds a part that isn't included. The light's frequency is taken as zero.

The error bars are numerical, and rounded up. They leave out the functional's own error, which is usually the larger, and all effects of temperature.

## Ordering F1-28 (P1)

It stands for 11% of the polymorph at 300 K. Its modes are its own, so what follows isn't averaged with other orderings.

The modes are from r²SCAN+rVV10, and the response to a field from r²SCAN, in our DFT code.

A field changes the inverse of ε∞ by r times the field, which is the linear electro-optic effect. In a field too fast for the crystal to change its shape, r has two parts. The electrons' is −4d/n⁴ along a principal axis, from the second-harmonic tensor d that was calculated with the piezoelectricity. In pm/V, with the light's pairs xx, yy, zz, yz, xz and xy as rows and the field along x, y and z as columns, it is:

```
 0.040  -0.044   0.013
 0.023   0.071  -0.060
-0.025  -0.026  -0.073
-0.022  -0.055  -0.027
 0.006  -0.015  -0.019
-0.047   0.017  -0.020
```

The ions' part comes from modes that both carry a dipole p and have a Raman tensor R. A field E moves the mode by p·E/ω², which changes ε∞ by 4πR/V times that. The dipoles and tensors are those calculated for the infrared and Raman spectra. Each mode gives the following to r₂₃, the largest entry of the whole, and to its own largest entry, in pm/V:

| cm⁻¹ | Symmetry | Size of p (e/√amu) | Size of R (Å²/√amu) | To r₂₃ | Its largest |
| --- | --- | --- | --- | --- | --- |
| 25.5 | A | 0.0208 | 0.173 | 0.0141 | 0.0478 |
| 27.0 | A | 0.0086 | 0.147 | 0.0006 | 0.0253 |
| 32.4 | A | 0.0126 | 0.071 | 0.0007 | 0.0082 |
| 35.2 | A | 0.0372 | 0.058 | 0.0073 | 0.0204 |
| 39.1 | A | 0.0294 | 0.124 | -0.0068 | 0.0352 |
| 41.3 | A | 0.0568 | 0.280 | -0.0060 | 0.0892 |
| 43.0 | A | 0.0316 | 0.210 | 0.0159 | 0.0372 |
| 46.2 | A | 0.0123 | 0.289 | -0.0059 | 0.0166 |
| 48.6 | A | 0.0478 | 0.339 | -0.0166 | 0.0751 |
| 52.9 | A | 0.0564 | 0.251 | -0.0286 | 0.0537 |
| 55.3 | A | 0.0349 | 0.206 | 0.0178 | 0.0211 |
| 59.5 | A | 0.0631 | 0.488 | -0.0115 | 0.1086 |
| 62.1 | A | 0.0158 | 0.288 | 0.0061 | 0.0157 |
| 63.2 | A | 0.0696 | 0.379 | -0.0086 | 0.0827 |
| 68.3 | A | 0.0281 | 0.257 | 0.0025 | 0.0156 |
| 68.8 | A | 0.0370 | 0.160 | 0.0271 | 0.0271 |
| 71.6 | A | 0.1194 | 0.378 | 0.0007 | 0.0923 |
| 73.5 | A | 0.1330 | 0.475 | 0.0369 | 0.1272 |
| 76.2 | A | 0.0345 | 0.676 | -0.0048 | 0.0584 |
| 77.1 | A | 0.1260 | 0.762 | 0.0183 | 0.1887 |
| 78.3 | A | 0.0618 | 0.350 | -0.0018 | 0.0482 |
| 80.6 | A | 0.1575 | 0.680 | -0.0748 | 0.1650 |
| 85.0 | A | 0.1624 | 0.522 | -0.0018 | 0.0967 |
| 87.0 | A | 0.2034 | 0.273 | -0.0354 | 0.0512 |
| 89.8 | A | 0.1183 | 0.486 | -0.0002 | 0.0707 |
| 92.8 | A | 0.0185 | 0.574 | -0.0001 | 0.0102 |
| 96.5 | A | 0.1832 | 0.587 | 0.0214 | 0.1049 |
| 97.3 | A | 0.0476 | 0.216 | 0.0014 | 0.0163 |
| 99.9 | A | 0.1855 | 0.826 | -0.0445 | 0.2112 |
| 100.8 | A | 0.0470 | 0.491 | -0.0031 | 0.0208 |
| 102.1 | A | 0.1621 | 0.476 | 0.0048 | 0.0729 |
| 103.4 | A | 0.2737 | 0.724 | -0.0099 | 0.1185 |
| 104.4 | A | 0.0293 | 0.249 | -0.0033 | 0.0081 |
| 106.5 | A | 0.1096 | 0.201 | -0.0014 | 0.0207 |
| 108.7 | A | 0.1283 | 0.502 | 0.0176 | 0.0563 |
| 110.7 | A | 0.2956 | 0.201 | -0.0157 | 0.0380 |
| 111.7 | A | 0.0858 | 0.113 | -0.0053 | 0.0082 |
| 112.9 | A | 0.1066 | 0.242 | 0.0041 | 0.0189 |
| 115.1 | A | 0.0987 | 0.457 | -0.0103 | 0.0346 |
| 116.2 | A | 0.1907 | 0.181 | 0.0000 | 0.0202 |
| 117.9 | A | 0.3910 | 0.424 | 0.0011 | 0.1012 |
| 119.4 | A | 0.0759 | 0.252 | -0.0026 | 0.0141 |
| 120.3 | A | 0.2194 | 0.123 | -0.0040 | 0.0185 |
| 123.3 | A | 0.0644 | 0.369 | -0.0024 | 0.0163 |
| 125.0 | A | 0.4061 | 0.251 | -0.0054 | 0.0785 |
| 126.6 | A | 0.1685 | 0.253 | 0.0045 | 0.0362 |
| 127.7 | A | 0.1522 | 0.244 | 0.0013 | 0.0227 |
| 130.5 | A | 0.1184 | 0.275 | 0.0054 | 0.0227 |
| 131.3 | A | 0.1572 | 0.616 | -0.0140 | 0.0462 |
| 133.8 | A | 0.1536 | 0.588 | 0.0185 | 0.0349 |
| 136.2 | A | 0.1326 | 0.303 | -0.0149 | 0.0289 |
| 138.1 | A | 0.1580 | 0.259 | -0.0157 | 0.0224 |
| 138.4 | A | 0.2703 | 0.728 | 0.0233 | 0.1216 |
| 142.5 | A | 0.1053 | 0.317 | -0.0003 | 0.0190 |
| 144.7 | A | 0.1153 | 0.491 | -0.0032 | 0.0221 |
| 146.3 | A | 0.1469 | 0.413 | 0.0148 | 0.0281 |
| 147.2 | A | 0.0861 | 0.378 | 0.0027 | 0.0153 |
| 147.8 | A | 0.2416 | 0.300 | 0.0019 | 0.0324 |
| 150.0 | A | 0.2016 | 0.661 | 0.0071 | 0.0588 |
| 153.9 | A | 0.3460 | 0.146 | -0.0027 | 0.0194 |
| 156.5 | A | 0.3148 | 0.862 | 0.0135 | 0.1146 |
| 158.6 | A | 0.2630 | 0.786 | -0.0276 | 0.0954 |
| 161.7 | A | 0.1379 | 1.535 | -0.0255 | 0.0750 |
| 164.7 | A | 0.2635 | 1.161 | -0.0261 | 0.0856 |
| 167.0 | A | 0.2348 | 0.665 | -0.0048 | 0.0542 |
| 170.7 | A | 0.2365 | 0.264 | 0.0022 | 0.0177 |
| 171.6 | A | 0.4451 | 0.147 | 0.0102 | 0.0424 |
| 173.5 | A | 0.6193 | 0.421 | -0.0213 | 0.1281 |
| 174.8 | A | 0.5508 | 0.281 | 0.0056 | 0.0383 |
| 177.4 | A | 0.2069 | 0.260 | 0.0111 | 0.0183 |
| 178.5 | A | 0.4064 | 0.266 | -0.0040 | 0.0274 |
| 180.0 | A | 0.0504 | 0.388 | -0.0011 | 0.0081 |
| 181.7 | A | 0.3778 | 0.498 | 0.0174 | 0.0456 |
| 183.9 | A | 0.2604 | 0.656 | -0.0007 | 0.0574 |
| 185.8 | A | 0.1680 | 0.632 | 0.0007 | 0.0328 |
| 186.8 | A | 0.2364 | 0.402 | -0.0187 | 0.0246 |
| 189.5 | A | 0.0798 | 0.774 | 0.0001 | 0.0193 |
| 190.6 | A | 0.1188 | 0.752 | -0.0041 | 0.0292 |
| 191.3 | A | 0.3946 | 0.276 | 0.0131 | 0.0267 |
| 194.2 | A | 0.0676 | 0.395 | -0.0039 | 0.0069 |
| 195.4 | A | 0.0687 | 0.755 | 0.0042 | 0.0185 |
| 196.6 | A | 0.2389 | 0.874 | -0.0594 | 0.0754 |
| 197.0 | A | 0.2541 | 0.670 | 0.0252 | 0.0424 |
| 198.6 | A | 0.2728 | 0.361 | -0.0054 | 0.0320 |
| 202.8 | A | 0.0506 | 0.458 | -0.0004 | 0.0044 |
| 203.1 | A | 0.1905 | 0.515 | 0.0034 | 0.0362 |
| 204.1 | A | 0.1203 | 0.723 | 0.0010 | 0.0205 |
| 205.7 | A | 0.1509 | 0.931 | 0.0093 | 0.0348 |
| 209.0 | A | 0.1745 | 0.673 | -0.0132 | 0.0254 |
| 210.5 | A | 0.1666 | 0.711 | -0.0254 | 0.0254 |
| 212.9 | A | 0.3748 | 0.302 | -0.0425 | 0.0425 |
| 215.2 | A | 0.4350 | 0.586 | 0.0063 | 0.0765 |
| 217.7 | A | 0.3027 | 0.647 | 0.0058 | 0.0630 |
| 219.5 | A | 0.3901 | 0.544 | 0.0461 | 0.0527 |
| 220.0 | A | 0.3012 | 0.711 | -0.0903 | 0.0903 |
| 221.3 | A | 0.5770 | 0.331 | 0.0077 | 0.0288 |
| 224.6 | A | 0.0974 | 1.314 | -0.0299 | 0.0299 |
| 225.6 | A | 0.3083 | 0.849 | 0.0600 | 0.0668 |
| 226.3 | A | 0.2874 | 0.644 | 0.0036 | 0.0481 |
| 229.3 | A | 0.2891 | 0.666 | -0.0071 | 0.0246 |
| 231.3 | A | 0.3836 | 0.916 | 0.0392 | 0.0699 |
| 234.4 | A | 0.1170 | 1.258 | 0.0236 | 0.0420 |
| 236.9 | A | 0.2868 | 0.581 | -0.0176 | 0.0370 |
| 237.3 | A | 0.2366 | 0.478 | -0.0017 | 0.0279 |
| 240.5 | A | 0.0693 | 0.926 | -0.0014 | 0.0125 |
| 241.6 | A | 0.0322 | 0.641 | 0.0002 | 0.0066 |
| 243.5 | A | 0.2196 | 0.529 | 0.0136 | 0.0248 |
| 245.0 | A | 0.2994 | 0.804 | 0.0037 | 0.0475 |
| 247.3 | A | 0.4984 | 0.523 | 0.0016 | 0.0494 |
| 247.9 | A | 0.4204 | 0.709 | -0.0398 | 0.0459 |
| 250.2 | A | 0.2332 | 0.879 | 0.0037 | 0.0296 |
| 250.5 | A | 0.1559 | 0.668 | -0.0013 | 0.0204 |
| 253.1 | A | 0.1223 | 1.102 | 0.0084 | 0.0298 |
| 254.5 | A | 0.1441 | 0.581 | -0.0050 | 0.0134 |
| 256.5 | A | 0.3207 | 0.947 | 0.0048 | 0.0764 |
| 259.6 | A | 0.2185 | 1.393 | 0.0408 | 0.0678 |
| 261.1 | A | 0.1953 | 1.183 | 0.0112 | 0.0494 |
| 263.5 | A | 0.1901 | 1.181 | -0.0057 | 0.0465 |
| 265.8 | A | 0.1879 | 1.566 | -0.0100 | 0.0512 |
| 270.4 | A | 0.1218 | 0.956 | 0.0033 | 0.0247 |
| 271.1 | A | 0.0879 | 1.688 | -0.0063 | 0.0310 |
| 272.9 | A | 0.1123 | 3.783 | -0.0293 | 0.0716 |
| 275.9 | A | 0.2000 | 2.277 | -0.0897 | 0.0897 |
| 276.6 | A | 0.0816 | 2.342 | 0.0349 | 0.0388 |
| 278.5 | A | 0.0957 | 4.699 | 0.0790 | 0.0837 |
| 292.0 | A | 0.3718 | 0.681 | -0.0125 | 0.0298 |
| 292.3 | A | 0.4118 | 1.198 | -0.0243 | 0.0369 |
| 295.0 | A | 0.7820 | 0.399 | -0.0384 | 0.0530 |
| 295.1 | A | 0.3235 | 0.679 | 0.0023 | 0.0276 |
| 296.3 | A | 0.1181 | 0.740 | 0.0014 | 0.0082 |
| 297.6 | A | 0.2065 | 0.420 | 0.0141 | 0.0141 |
| 298.6 | A | 0.5151 | 1.569 | 0.0688 | 0.0983 |
| 299.5 | A | 0.4037 | 1.220 | -0.0535 | 0.0620 |
| 299.9 | A | 0.2579 | 2.814 | -0.1159 | 0.1159 |
| 302.7 | A | 0.3544 | 0.883 | 0.0113 | 0.0361 |
| 304.5 | A | 0.4046 | 1.629 | -0.0687 | 0.0883 |
| 305.8 | A | 0.6677 | 1.978 | 0.2297 | 0.2297 |
| 308.9 | A | 0.3825 | 0.344 | 0.0053 | 0.0168 |
| 309.6 | A | 0.4553 | 0.758 | 0.0514 | 0.0514 |
| 313.4 | A | 0.4640 | 0.627 | 0.0169 | 0.0403 |
| 318.9 | A | 0.4749 | 0.542 | -0.0020 | 0.0454 |
| 326.8 | A | 0.8652 | 0.857 | -0.0631 | 0.0750 |
| 332.9 | A | 0.6306 | 0.476 | -0.0120 | 0.0369 |
| 336.2 | A | 0.1862 | 0.433 | 0.0014 | 0.0084 |
| 339.3 | A | 0.9640 | 0.965 | -0.0722 | 0.1335 |
| 345.0 | A | 0.8075 | 0.564 | 0.0106 | 0.0509 |
| 346.5 | A | 0.8675 | 1.039 | 0.0165 | 0.1266 |
| 351.4 | A | 0.6252 | 0.961 | 0.0000 | 0.0575 |
| 358.2 | A | 0.2681 | 0.648 | -0.0046 | 0.0220 |
| 361.3 | A | 0.2311 | 1.236 | 0.0056 | 0.0250 |
| 364.3 | A | 0.5365 | 0.636 | 0.0299 | 0.0299 |
| 373.8 | A | 0.4771 | 0.695 | 0.0085 | 0.0309 |
| 377.7 | A | 0.5685 | 0.447 | -0.0038 | 0.0183 |
| 381.6 | A | 0.3829 | 0.873 | -0.0061 | 0.0369 |
| 388.4 | A | 0.2175 | 0.806 | 0.0001 | 0.0151 |
| 391.9 | A | 0.1555 | 1.068 | -0.0088 | 0.0138 |
| 397.0 | A | 0.4431 | 1.058 | -0.0061 | 0.0415 |
| 399.5 | A | 0.2051 | 0.680 | -0.0083 | 0.0083 |
| 402.1 | A | 0.2943 | 0.711 | -0.0027 | 0.0165 |
| 404.1 | A | 0.4587 | 1.206 | -0.0038 | 0.0543 |
| 406.1 | A | 0.2180 | 1.276 | 0.0073 | 0.0141 |
| 416.6 | A | 0.0534 | 0.535 | 0.0001 | 0.0029 |
| 419.8 | A | 0.5920 | 0.436 | -0.0023 | 0.0181 |
| 424.3 | A | 0.2442 | 0.477 | -0.0016 | 0.0107 |
| 429.5 | A | 0.9717 | 0.274 | -0.0007 | 0.0189 |

Together with the electrons' part, the tensor at zero strain is:

```
 0.066   0.045  -0.093
 0.115   0.238  -0.279
 0.016   0.046  -0.250
-0.022  -0.144  -0.029
 0.016   0.068  -0.074
-0.014   0.149   0.014
```

So r₂₃ is -0.060 from the electrons plus -0.219 from the ions, or -0.279 pm/V. The bound on d gives an error of 0.002, an error of 0.204 Å² in each atom's Raman slopes 0.057, the tests of the frequencies 0.000 and the error of ε∞ 0.002, which is 0.057 in quadrature. A slow field also strains the crystal, which adds a part that isn't included. The light's frequency is taken as zero.

The error bars are numerical, and rounded up. They leave out the functional's own error, which is usually the larger, and all effects of temperature.
